# Band alignment by G₀W₀ for S2: KLuBr4

Its self-consistent runs, the preliminary ones and those for corrections included. Energies and band edges depend on the cutoff and k-points, and different programs and functionals share no zero. A gap that is reported also takes in k-points off these meshes
| Program | Functional | Cutoff (eV) | Cell | Å³/atom | k-points | Energy (eV) | Band edges on its mesh (eV) | Pressure (GPa) | Largest force (eV/Å) |
| --- | --- | --- | --- | --- | --- | --- | --- | --- | --- |
| Our DFT code | r2scan+rvv10 | 500 | K4Lu4Br16 | 33.691 | 6 | −109843.32368 | 2.3522 7.0480 | −0.185 | 0.0515 |
| Our DFT code | r2scan+rvv10 | 500 | K4Lu4Br16 | 33.691 | 21 | −109843.32394 | 2.3521 7.0394 | −0.185 | 0.0514 |
| Our DFT code | r2scan+rvv10 | 500 | K4Lu4Br16 | 33.691 | 6 | −109843.32368 | 2.3522 7.0480 |  |  |
| Our DFT code | r2scan+rvv10 | 500 | Br32K8Lu8 | 70.209 | 2 | −219684.33892 | −2.5488 2.2676 | −0.007 | 0.1523 |
| Our DFT code | r2scan+rvv10 | 500 | Br32K8Lu8 | 70.209 | 4 | −219684.33947 | −2.5462 2.2675 | −0.008 | 0.1524 |
| Our DFT code | r2scan+rvv10 | 500 | K4Lu4Br16 | 33.691 | 12 | −109843.32361 | 2.3522 7.0820 | −0.185 | 0.0513 |
| Our DFT code | r2scan+rvv10 | 500 | Br32K8Lu8 | 70.491 | 2 | −219683.83039 | −2.3077 2.5629 | −0.010 | 0.1421 |
| Our DFT code | r2scan+rvv10 | 500 | Br32K8Lu8 | 70.491 | 4 | −219683.84088 | −2.3080 2.5629 | −0.012 | 0.1421 |
| Our DFT code | r2scan+rvv10 | 500 | Br32K8Lu8 | 72.779 | 2 | −219683.77569 | −2.4501 1.8095 | −0.016 | 0.2420 |
| Our DFT code | r2scan+rvv10 | 500 | Br32K8Lu8 | 72.779 | 4 | −219683.77739 | −2.4502 1.8094 | −0.017 | 0.2419 |
| Our DFT code | r2scan+rvv10 | 500 | K4Lu4Br16 | 33.691 | 12 | −109843.32362 | 2.3522 7.0840 | −0.185 | 0.0513 |
| Our DFT code | r2scan+rvv10 | 500 | K4Br16Lu4 | 61.187 | 4 | −109842.30368 | −1.6994 3.0689 | −0.022 | 0.0055 |
| Our DFT code | r2scan+rvv10 | 500 | K4Br16Lu4 | 61.187 | 4 | −109842.30368 | −1.6994 3.0689 | −0.022 | 0.0054 |
| Our DFT code | r2scan+rvv10 | 500 | K4Lu4Br16 | 33.691 | 8 | −109843.32338 | 2.3522 7.0794 | −0.185 | 0.0513 |
| Our DFT code | r2scan+rvv10 | 500 | Br48K12Lu12 | 58.036 | 2 | −329527.70329 | −1.6007 3.0919 | −0.033 | 0.1106 |
| Our DFT code | r2scan+rvv10 | 500 | Br48K12Lu12 | 58.036 | 4 | −329527.70410 | −1.6008 3.0919 | −0.034 | 0.1107 |
| Our DFT code | r2scan+rvv10 | 500 | K4Lu4Br16 | 33.691 | 6 | −109843.32355 | 2.3522 7.0495 | −0.185 | 0.0514 |
